# A shear to the peak of the stress for S2: MgTiH2N

Its self-consistent runs, the preliminary ones and those for corrections included. Energies and band edges depend on the cutoff and k-points, and different programs and functionals share no zero
| Program | Functional | Cutoff (eV) | Cell | Å³/atom | k-points | Energy (eV) | Pressure (GPa) | Largest force (eV/Å) |
| --- | --- | --- | --- | --- | --- | --- | --- | --- |
| Our DFT code | r2scan+rvv10 | 500 | Mg4Ti4N4H8 | 8.852 | 38 | −19402.38506 | 0.001 | 0.0012 |
| Our DFT code | r2scan+rvv10 | 500 | Mg4Ti4N4H8 | 8.852 | 60 | −19402.38530 | 0.001 | 0.0049 |
| Our DFT code | r2scan+rvv10 | 500 | Mg4Ti4N4H8 | 8.852 | 116 | −19402.37927 | 0.032 | 0.0013 |
| Our DFT code | r2scan+rvv10 | 500 | Mg4Ti4N4H8 | 8.941 | 202 | −19402.36326 | −1.359 | 0.0006 |
| Our DFT code | r2scan+rvv10 | 500 | Mg4Ti4N4H8 | 8.941 | 116 | −19402.36331 | −1.358 | 0.0014 |
| Our DFT code | r2scan+rvv10 | 500 | Mg4Ti4N4H8 | 8.941 | 116 | −19402.37772 | −0.296 | 0.0010 |
| Our DFT code | r2scan+rvv10 | 500 | Mg4Ti4N4H8 | 8.867 | 116 | −19402.37934 | −0.003 | 0.0008 |
| Our DFT code | r2scan+rvv10 | 500 | Mg4Ti4N4H8 | 8.911 | 116 | −19402.31794 | 0.438 | 0.0002 |
| Our DFT code | r2scan+rvv10 | 500 | Mg4Ti4N4H8 | 9.110 | 116 | −19402.32714 | 0.022 | 0.0012 |
| Our DFT code | r2scan+rvv10 | 500 | Mg4Ti4N4H8 | 9.074 | 116 | −19402.32832 | −0.028 | 0.0005 |
| Our DFT code | r2scan+rvv10 | 500 | Mg4Ti4N4H8 | 9.065 | 116 | −19402.32834 | 0.000 | 0.0009 |
| Our DFT code | r2scan+rvv10 | 500 | Mg4Ti4N4H8 | 8.882 | 116 | −19402.36247 | 0.044 | 0.0018 |
| Our DFT code | r2scan+rvv10 | 500 | Mg4Ti4N4H8 | 8.907 | 116 | −19402.36273 | 0.011 | 0.0018 |
| Our DFT code | r2scan+rvv10 | 500 | Mg4Ti4N4H8 | 8.947 | 116 | −19402.33941 | 0.113 | 0.0004 |
| Our DFT code | r2scan+rvv10 | 500 | Mg4Ti4N4H8 | 8.995 | 116 | −19402.34014 | 0.021 | 0.0016 |
| Our DFT code | r2scan+rvv10 | 500 | Mg4Ti4N4H8 | 8.998 | 116 | −19402.34015 | −0.001 | 0.0009 |
| Our DFT code | r2scan+rvv10 | 500 | Mg4Ti4N4H8 | 9.088 | 116 | −19402.32804 | −0.003 | 0.0007 |
| Our DFT code | r2scan+rvv10 | 500 | Mg4Ti4N4H8 | 9.063 | 116 | −19402.32834 | −0.017 | 0.0015 |
| Our DFT code | r2scan+rvv10 | 500 | Mg4Ti4N4H8 | 9.065 | 116 | −19402.32834 | 0.000 | 0.0004 |
| Our DFT code | r2scan+rvv10 | 500 | Mg4Ti4N4H8 | 8.887 | 116 | −19402.37220 | −0.007 | 0.0021 |
| Our DFT code | r2scan+rvv10 | 500 | Mg4Ti4N4H8 | 8.883 | 116 | −19402.37221 | −0.000 | 0.0010 |
| Our DFT code | r2scan+rvv10 | 500 | Mg4Ti4N4H8 | 8.952 | 116 | −19402.35152 | −0.019 | 0.0015 |
| Our DFT code | r2scan+rvv10 | 500 | Mg4Ti4N4H8 | 8.946 | 116 | −19402.35154 | −0.001 | 0.0014 |
